# Inelastic neutron scattering: VBSO3, polymorph S57

The nominal charges in VBSO3 are V +5, B +3, S -2 and O -2.

Inelastic neutron scattering of polymorph S57: peaks of a powder's coherent one-phonon spectrum at 20 K, from the learned potential's phonons, averaged over Q from 2 to 10 1/Å
A peak is a bin, 1.31 meV wide, that stands over three combined standard errors above the dip between it and any higher one. The search starts after the first bin that lies wholly above 0.1 THz, and at most the ten highest are listed.
| Energy (meV) | THz | S (fm² per meV and atom) | Standard error of S over ten batches of directions |
| --- | --- | --- | --- |
| 12.4 | 3.00 | 0.0647 | ±0.0016 |
| 16.3 | 3.95 | 0.0549 | ±0.0014 |
| 19.0 | 4.58 | 0.0607 | ±0.0010 |
| 22.9 | 5.53 | 0.0452 | ±0.0017 |
| 32.0 | 7.74 | 0.0483 | ±0.0008 |
| 38.6 | 9.32 | 0.0319 | ±0.0009 |
| 49.0 | 11.85 | 0.0308 | ±0.0009 |
| 52.9 | 12.80 | 0.0260 | ±0.0007 |
| 64.7 | 15.64 | 0.0281 | ±0.0006 |
| 90.8 | 21.96 | 0.0265 | ±0.0006 |

Limits and warnings
The bars cover the sampling alone. Incoherent scattering, absorption, scattering by several phonons and the modes' widths are left out, as is which Q and E an instrument can reach.
For these phonons DFT's structure of S57 was relaxed afresh in the learned potential, which changed it by 5.4% in volume and up to 0.34 Å in an atom's place. The phonons are those of the result, which can differ from the search's structure too.
For S in S57 45% of the rms force isn't harmonic at 600 K, so that element's motion is rough from there.
No separate long-range electric term is added to the phonons, so the splitting of longitudinal from transverse optical modes is missing at Γ and rough near it.
Neutrons are strongly absorbed by natural B, and that absorption is left out.

Wall time and hardware
The phonons, the pair distributions and the neutron spectra together, in the learned potential, for S57 (24 atoms in the cell): 45 s on one H100 and 20 CPU cores, both shared with up to five other calculations.
